# Powder patterns and thermal motion: LiSn2Pd2Cl9, polymorph S4

DFT here is VASP in r²SCAN+rVV10.

The nominal charges in LiSn2Pd2Cl9 are Li +1, Sn +2, Pd +2 and Cl -1.

Conventional cell of polymorph S4 at 300 K, from DFT's static cell and the learned potential's expansion by zero-point and thermal motion together
| Space group | a (Å) | b | c | α (°) | β | γ |
| --- | --- | --- | --- | --- | --- | --- |
| P1 | 6.500 | 6.765 | 27.768 | 82.5 | 84.2 | 71.8 |

Its highest X-ray peaks from 2θ = 3.1° to 70°, simulated for a wavelength of 1.5406 Å and lines 0.12° wide, each given by the reflection that adds the most at its top, and how far the learned potential's own cell would shift that
| h k l | d (Å) | 2θ (°) | Peak's height (highest = 100) | Shift in 2θ (°) |
| --- | --- | --- | --- | --- |
| 0 0 3 | 9.158 | 9.65 | 80 | 0.03 |
| 1 0 −1 | 5.934 | 14.92 | 33 | 0.10 |
| 1 0 2 | 5.762 | 15.36 | 100 | −0.03 |
| 0 1 3 | 5.521 | 16.04 | 20 | 0.06 |
| 0 2 0 | 3.197 | 27.89 | 30 | −0.04 |
| 1 1 8 | 3.091 | 28.86 | 18 | 0.02 |

Mean square displacements in S4 at 300 K, in the learned potential (Å²)
| Li | Cl | Pd | Sn |
| --- | --- | --- | --- |
| 0.0584 | 0.0430 | 0.0266 | 0.0285 |

Limits and warnings
Texture, absorption, anomalous scattering and diffuse scattering are left out.
In S4 91% of the rms force at 600 K isn't harmonic, so its values at that temperature and above are rough.
For Li in S4 45% of the rms force isn't harmonic at 100 K, so that element's motion is rough from there.
No separate long-range electric term is added to the phonons, so the splitting of longitudinal from transverse optical modes is missing at Γ and rough near it.
